# Searches of neighbouring compositions: Ca2Hf3Se8S24

DFT here is VASP in r²SCAN+rVV10. “The potential” is a learned interatomic potential.

Ca2HfS8, as DFT relaxed it:
Cmc21; a 10.173, b 10.073, c 9.833, α 90.0, β 90.0, γ 90.0
Ca 8b 0.762 0.087 0.740
Hf 4a 0.500 0.247 0.506
S 4a 0.500 0.519 0.888
S 4a 0.500 0.985 0.119
S 8b 0.746 0.243 0.005
S 8b 0.331 0.162 0.335
S 4a 0.500 0.486 0.600
S 4a 0.500 0.176 0.756
Ca has 8 S at 2.79–3.04 Å; Hf has 8 S at 2.55–2.62 Å; S–S contacts of 2.08–2.11 Å.

The relaxation of Ca2HfS8 on the coarser k-mesh, printed by the script:
step   energy/eV  volume/Å³  force/(eV/Å)  pressure/GPa  cycles
   1  -296.52205    502.894        0.1201         0.138      10
   2   -296.5015    513.004        0.1265        -0.548      10
   3  -296.53126    503.798        0.0372         0.063      11

VASP's OSZICAR for Ca2HfS8, on the final 3×3×3 k-mesh:
       N       E                     dE             d eps       ncg     rms          rms(c)
DAV:   1    -0.296560670628E+03   -0.29656E+03   -0.64937E+00  2176   0.991E+00    0.444E+01
DAV:   2    -0.296563499388E+03   -0.28288E-02   -0.47886E-01  3024   0.358E+00    0.355E+01
DAV:   3    -0.296607461998E+03   -0.43963E-01   -0.52609E-01  2872   0.303E+00    0.272E+01
DAV:   4    -0.296547604750E+03    0.59857E-01   -0.21168E-01  2888   0.238E+00    0.187E+00
DAV:   5    -0.296548852306E+03   -0.12476E-02   -0.15362E-02  2648   0.556E-01    0.124E+00
DAV:   6    -0.296548836798E+03    0.15508E-04   -0.81122E-04  3096   0.140E-01    0.194E-01
DAV:   7    -0.296548854305E+03   -0.17507E-04   -0.67946E-05  2376   0.351E-02    0.125E-01
DAV:   8    -0.296548855633E+03   -0.13279E-05   -0.68923E-06  1528   0.173E-02
   1 F= -.29654886E+03 E0= -.29654886E+03  d E =-.900110E-39

CaHfS6, as DFT relaxed it:
Cc; a 7.574, b 12.357, c 7.259, α 90.0, β 99.1, γ 90.0
Ca 4a 0.513 0.168 0.989
Hf 4a 0.494 0.486 0.743
S 4a 0.397 0.350 0.475
S 4a 0.648 0.969 0.797
S 4a 0.838 0.885 0.981
S 4a 0.607 0.294 0.672
S 4a 0.202 0.149 0.711
S 4a 0.252 0.026 0.530
Ca has 8 S at 2.85–3.15 Å; Hf has 9 S at 2.56–2.81 Å; S–S contacts of 2.08–2.09 Å.

The relaxation of CaHfS6 on the coarser k-mesh, printed by the script:
step   energy/eV  volume/Å³  force/(eV/Å)  pressure/GPa  cycles
   1  -232.21172    333.312        0.0687         0.463      10
   2  -232.20237    340.017        0.0707        -0.334      10
   3   -232.2165    335.469        0.0355        -0.004      11
   4  -232.21711    335.375        0.0145         0.059      11

VASP's OSZICAR for CaHfS6, on the final 3×4×4 k-mesh:
       N       E                     dE             d eps       ncg     rms          rms(c)
DAV:   1    -0.232274534068E+03   -0.23227E+03   -0.60122E+00  3720   0.106E+01    0.424E+01
DAV:   2    -0.232233719244E+03    0.40815E-01   -0.44882E-01  4288   0.380E+00    0.330E+01
DAV:   3    -0.232261903147E+03   -0.28184E-01   -0.48598E-01  4360   0.325E+00    0.166E+01
DAV:   4    -0.232215585080E+03    0.46318E-01   -0.17912E-01  4344   0.213E+00    0.236E+00
DAV:   5    -0.232216696715E+03   -0.11116E-02   -0.18438E-02  4120   0.518E-01    0.447E-01
DAV:   6    -0.232216652466E+03    0.44249E-04   -0.11101E-03  4048   0.198E-01    0.121E-01
DAV:   7    -0.232216690340E+03   -0.37874E-04   -0.24063E-04  4248   0.595E-02    0.223E-01
DAV:   8    -0.232216669914E+03    0.20426E-04   -0.26234E-05  3128   0.265E-02    0.141E-01
DAV:   9    -0.232216674941E+03   -0.50276E-05   -0.93953E-06  2416   0.147E-02    0.924E-03
DAV:  10    -0.232216673523E+03    0.14178E-05   -0.15554E-06  2152   0.134E-02
   1 F= -.23221667E+03 E0= -.23221667E+03  d E =-.169277E-37

CaHf2S9, as DFT relaxed it:
P1; a 3.689, b 9.659, c 15.054, α 86.2, β 84.4, γ 88.9
Ca 0.973 0.327 0.065
Ca 0.060 0.023 0.925
Hf 0.395 0.466 0.306
Hf 0.763 0.847 0.689
Hf 0.289 0.218 0.612
Hf 0.885 0.094 0.380
S 0.541 0.245 0.934
S 0.492 0.109 0.055
S 0.427 0.514 0.126
S 0.604 0.829 0.873
S 0.576 0.721 0.093
S 0.900 0.731 0.976
S 0.815 0.050 0.560
S 0.356 0.259 0.433
S 0.788 0.408 0.593
S 0.384 0.904 0.399
S 0.742 0.304 0.719
S 0.433 0.008 0.273
S 0.854 0.559 0.410
S 0.307 0.746 0.589
S 0.891 0.657 0.282
S 0.256 0.659 0.720
S 0.929 0.300 0.254
S 0.240 0.014 0.738
Ca has 7 or 8 S at 2.74–2.93 Å; Hf has 8 S at 2.58–2.76 Å; S–S contacts of 2.02–2.16 Å.

The relaxation of CaHf2S9 on the coarser k-mesh, printed by the script:
step   energy/eV  volume/Å³  force/(eV/Å)  pressure/GPa  cycles
   1  -384.85941    527.194        0.1395         0.374      13
   2  -384.85884    537.797        0.1446        -0.286      11
   3  -384.87198    532.629         0.023          0.04      10

VASP's OSZICAR for CaHf2S9, on the final 6×3×2 k-mesh:
       N       E                     dE             d eps       ncg     rms          rms(c)
DAV:   1    -0.384961464500E+03   -0.38496E+03   -0.83758E+00  6040   0.106E+01    0.616E+01
DAV:   2    -0.384945953177E+03    0.15511E-01   -0.55302E-01  7376   0.377E+00    0.502E+01
DAV:   3    -0.385003030382E+03   -0.57077E-01   -0.57068E-01  7232   0.338E+00    0.465E+01
DAV:   4    -0.384923519327E+03    0.79511E-01   -0.24533E-01  6984   0.230E+00    0.457E+00
DAV:   5    -0.384926104032E+03   -0.25847E-02   -0.33212E-02  6760   0.561E-01    0.398E+00
DAV:   6    -0.384925815754E+03    0.28828E-03   -0.24866E-03  7256   0.232E-01    0.323E-01
DAV:   7    -0.384925843086E+03   -0.27332E-04   -0.36737E-04  6744   0.636E-02    0.508E-01
DAV:   8    -0.384925803365E+03    0.39721E-04   -0.55863E-05  6424   0.372E-02    0.266E-01
DAV:   9    -0.384925812448E+03   -0.90831E-05   -0.15454E-05  4680   0.154E-02    0.580E-02
DAV:  10    -0.384925812777E+03   -0.32907E-06   -0.26359E-06  3608   0.110E-02
   1 F= -.38492581E+03 E0= -.38492581E+03  d E =-.757717E-36

CaHfSeS5, as DFT relaxed it:
P21; a 7.331, b 9.629, c 10.648, α 90.0, β 100.5, γ 90.0
Ca 2a 0.008 0.582 0.032
Ca 2a 0.502 0.454 0.007
Hf 2a 0.827 0.242 0.291
Hf 2a 0.325 0.240 0.291
Se 2a 0.937 0.352 0.760
Se 2a 0.428 0.139 0.720
S 2a 0.121 0.335 0.452
S 2a 0.890 0.621 0.577
S 2a 0.184 0.489 0.822
S 2a 0.792 0.511 0.215
S 2a 0.033 0.303 0.125
S 2a 0.614 0.338 0.438
S 2a 0.383 0.621 0.567
S 2a 0.722 0.488 0.821
S 2a 0.321 0.509 0.214
S 2a 0.531 0.207 0.117
Ca has 6 S at 2.64–2.93 Å; Hf has 8 S at 2.56–2.71 Å; Se has 2 S at 2.24 Å; S–S contacts of 2.09 Å.
Here and below, such counts are of S alone, and leave out any Se neighbours.

The relaxation of CaHfSeS5 on the coarser k-mesh, printed by the script:
step   energy/eV  volume/Å³  force/(eV/Å)  pressure/GPa  cycles
   1  -489.39142    732.905        0.1687         0.471      10
   2  -489.37969    747.647        0.1722         0.039      11
   3  -489.40547    741.592        0.0599        -0.107      10
   4  -489.40921     739.16        0.0207         0.075      11

VASP's OSZICAR for CaHfSeS5, on the final 3×3×3 k-mesh:
       N       E                     dE             d eps       ncg     rms          rms(c)
DAV:   1    -0.489412790273E+03   -0.48941E+03   -0.93131E+00  3568   0.966E+00    0.605E+01
DAV:   2    -0.489434717315E+03   -0.21927E-01   -0.55501E-01  5256   0.376E+00    0.507E+01
DAV:   3    -0.489519982539E+03   -0.85265E-01   -0.61561E-01  5104   0.251E+00    0.631E+01
DAV:   4    -0.489422484792E+03    0.97498E-01   -0.28212E-01  4800   0.191E+00    0.502E+00
DAV:   5    -0.489424828416E+03   -0.23436E-02   -0.28651E-02  4736   0.517E-01    0.434E+00
DAV:   6    -0.489424662728E+03    0.16569E-03   -0.11606E-03  5072   0.155E-01    0.158E+00
DAV:   7    -0.489424600363E+03    0.62365E-04   -0.25370E-04  4352   0.423E-02    0.695E-01
DAV:   8    -0.489424566477E+03    0.33886E-04   -0.46549E-05  3624   0.255E-02    0.148E-01
DAV:   9    -0.489424572986E+03   -0.65094E-05   -0.45785E-06  2400   0.136E-02
   1 F= -.48942457E+03 E0= -.48942457E+03  d E =-.389609E-56

The lowest states of the two searches for CaHfS6, in the potential:
group  atoms  Å³/atom  meV/atom
Cc        16    20.83       0.0
Cc        16    20.83       0.0
P1        32    20.92       4.8
P1        32    21.15      17.3
P1        32    20.84      21.7
P1        16    21.65      29.3
P1        16    21.65      29.3
P1        16    20.86      32.4
P1        32    21.12      36.1
P1        32    21.23      37.2
P1        32    21.14      40.2
P1        48    21.63      41.1

The lowest of them:
Cc; a 7.543, b 12.375, c 7.229, α 90.0, β 98.9, γ 90.0
Ca 4a 0.512 0.168 0.988
Hf 4a 0.494 0.486 0.743
S 4a 0.397 0.351 0.476
S 4a 0.648 0.969 0.797
S 4a 0.838 0.885 0.981
S 4a 0.609 0.295 0.671
S 4a 0.202 0.150 0.710
S 4a 0.252 0.026 0.531
Ca has 8 S at 2.85–3.15 Å; Hf has 9 S at 2.56–2.80 Å; S–S contacts of 2.08–2.09 Å.

The lowest states of the two searches for CaHfSeS5, in the potential:
group  atoms  Å³/atom  meV/atom
P21       32    22.90       0.0
P21       32    22.91       0.0
P21       32    22.84       0.3
P21       32    22.83       0.3
P1        32    22.89       6.9
P21       32    22.25      23.6
P1        32    23.22      25.6
P1        32    23.17      25.8
Cm        16    21.86      27.7
P1        32    23.43      28.6
P1        32    23.36      28.9
P1        32    23.44      32.3

The lowest of them:
P21; a 7.306, b 9.623, c 10.598, α 90.0, β 100.4, γ 90.0
Ca 2a 0.009 0.582 0.033
Ca 2a 0.501 0.452 0.005
Hf 2a 0.827 0.242 0.292
Hf 2a 0.325 0.241 0.292
Se 2a 0.937 0.351 0.758
Se 2a 0.428 0.140 0.718
S 2a 0.120 0.337 0.452
S 2a 0.891 0.621 0.574
S 2a 0.182 0.488 0.820
S 2a 0.790 0.511 0.215
S 2a 0.032 0.302 0.124
S 2a 0.614 0.338 0.441
S 2a 0.384 0.620 0.566
S 2a 0.724 0.487 0.820
S 2a 0.322 0.509 0.214
S 2a 0.531 0.208 0.117
Ca has 6 S at 2.63–2.93 Å; Hf has 8 S at 2.56–2.71 Å; Se has 2 S at 2.22–2.23 Å; S–S contacts of 2.09 Å.

The lowest states of the two searches for CaHfSe2S4, in the potential:
group  atoms  Å³/atom  meV/atom
P-1       32    22.04       0.0
P1        32    22.11       1.3
P1        16    22.63       1.9
P1        16    21.90       2.4
P-1       32    21.96       2.9
P-1       32    22.05       4.8
P-1       16    24.52      13.4
P1        16    23.93      18.7
P-1       32    25.07      27.8
P1        32    22.15      28.0
P-1       32    25.06      28.3
P1        16    25.02      29.3

The lowest of them:
P-1; a 7.345, b 8.144, c 12.360, α 107.5, β 90.0, γ 90.0
Ca 2i 0.123 0.776 0.056
Ca 2i 0.627 0.793 0.048
Hf 2i 0.122 0.201 0.273
Hf 2i 0.627 0.201 0.273
Se 2i 0.874 0.218 0.438
Se 2i 0.874 0.722 0.235
Se 2i 0.374 0.194 0.434
Se 2i 0.380 0.584 0.181
S 2i 0.878 0.120 0.704
S 2i 0.874 0.432 0.361
S 2i 0.876 0.073 0.123
S 2i 0.136 0.406 0.125
S 2i 0.374 0.120 0.708
S 2i 0.375 0.420 0.368
S 2i 0.371 0.051 0.127
S 2i 0.616 0.399 0.127
Ca has 6 or 7 S at 2.77–3.37 Å; Hf has 6 S at 2.58–2.82 Å; Se has 1 or 2 S at 2.22–2.28 Å.

The lowest states of the two searches for CaHfSe4S2, in the potential:
group  atoms  Å³/atom  meV/atom
C2/c      32    20.75       0.0
P21       32    20.80       1.4
C2/m      16    20.57       6.1
P1        32    21.85      22.0
P1        32    21.95      26.6
P1        24    22.96      27.3
P1        24    20.75      30.9
P1        48    22.07      36.1
P1        48    21.97      39.0
P1        48    22.39      42.0
P1        48    22.21      43.9
P1        48    22.86      45.2

The lowest of them:
C2/c; a 27.582, b 3.733, c 15.447, α 90.0, β 123.4, γ 90.0
Ca 8f 0.822 0.014 0.512
Hf 8f 0.174 0.995 0.234
Se 8f 0.926 0.535 0.615
Se 8f 0.076 0.477 0.138
Se 8f 0.424 0.479 0.488
Se 8f 0.073 0.037 0.259
S 8f 0.293 0.999 0.345
S 8f 0.203 0.498 0.375
Ca has 5 S at 2.76–2.96 Å; Hf has 5 S at 2.63–2.73 Å; Se has 2 S at 3.41–3.76 Å, none of them bonded to it.

The lowest states of the two searches for CaHfS7, in the potential:
group  atoms  Å³/atom  meV/atom
P1        18    24.02       0.0
P1        18    23.54       2.0
P1        18    23.54       2.0
Cc        18    23.82       3.0
Cc        18    23.83       3.0
P1        18    23.94       3.2
P1        18    24.24       4.0
P1        18    24.81       4.8
P1        18    23.71       5.7
P1        18    23.59       6.8
P1        18    24.31       7.3
P1        18    23.68      11.0

The lowest of them:
P1; a 6.577, b 6.653, c 10.672, α 87.6, β 75.7, γ 72.9
Ca 0.273 0.031 0.350
Ca 0.665 0.057 0.604
Hf 0.162 0.564 0.582
Hf 0.754 0.522 0.391
S 0.563 0.636 0.092
S 0.998 0.854 0.755
S 0.445 0.770 0.546
S 0.777 0.682 0.787
S 0.694 0.787 0.205
S 0.253 0.344 0.149
S 0.243 0.267 0.746
S 0.467 0.161 0.993
S 0.492 0.313 0.416
S 0.958 0.301 0.540
S 0.456 0.351 0.837
S 0.972 0.242 0.200
S 0.989 0.765 0.414
S 0.821 0.490 0.945
Ca has 7 or 8 S at 2.77–3.13 Å; Hf has 6 or 7 S at 2.48–2.84 Å; S–S contacts of 2.04–2.10 Å.

The lowest states of the two searches for CaHfS8, in the potential:
group  atoms  Å³/atom  meV/atom
P-1       20    23.08       0.0
P1        60    23.39       3.3
P-1       40    21.23       4.0
P1        60    23.37       4.3
P21       20    22.03       5.2
P1        40    23.78       5.9
P-1       20    21.19       6.5
P1        20    23.22      20.5
P1        20    22.65      21.7
P1        20    21.10      25.7
P-1       20    21.40      26.8
P1        20    21.35      31.8

The lowest of them:
P-1; a 7.157, b 7.703, c 8.467, α 87.6, β 87.1, γ 82.1
Ca 2i 0.846 0.439 0.676
Hf 2i 0.774 0.971 0.931
S 2i 0.067 0.740 0.015
S 2i 0.060 0.107 0.801
S 2i 0.595 0.696 0.054
S 2i 0.818 0.808 0.664
S 2i 0.785 0.477 0.356
S 2i 0.895 0.217 0.407
S 2i 0.429 0.785 0.251
S 2i 0.532 0.152 0.131
Ca has 7 S at 2.77–2.98 Å; Hf has 9 S at 2.59–2.76 Å; S–S contacts of 2.08–2.10 Å.

The lowest states of the two searches for Ca2HfS8, in the potential:
group   atoms  Å³/atom  meV/atom
Cmc21      22    22.86       0.0
P422       11    21.23       4.4
P422       11    21.22       4.4
P-421c     22    23.25      18.5
P-421c     22    23.25      18.5
I4         11    20.98      20.5
Cmc21      22    22.36      21.8
P422       22    20.63      21.8
Cc         22    22.32      22.0
Cc         22    22.29      22.0
Cc         22    22.29      22.0
C2         22    20.56      30.4

The lowest of them:
Cmc21; a 10.142, b 10.047, c 9.871, α 90.0, β 90.0, γ 90.0
Ca 8b 0.761 0.918 0.260
Hf 4a 0.500 0.751 0.493
S 4a 0.500 0.485 0.109
S 4a 0.500 0.015 0.886
S 8b 0.745 0.757 0.995
S 8b 0.331 0.833 0.665
S 4a 0.500 0.513 0.398
S 4a 0.500 0.826 0.245
Ca has 8 S at 2.78–3.08 Å; Hf has 8 S at 2.55–2.63 Å; S–S contacts of 2.08–2.12 Å.

The lowest states of the two searches for CaHf2S9, in the potential:
group  atoms  Å³/atom  meV/atom
P1        24    21.97       0.0
P1        48    21.23      15.8
P1        48    21.25      16.8
P-1       24    20.41      18.1
P-1       24    20.40      18.1
P1        48    20.80      18.2
P21       24    20.36      18.3
P21       24    20.36      18.3
P1        24    21.52      20.0
P21       24    21.94      20.3
P1        48    22.75      21.3
P1        48    21.93      23.2

The lowest of them:
P1; a 3.676, b 9.584, c 15.069, α 86.1, β 84.5, γ 89.0
Ca 0.973 0.325 0.066
Ca 0.058 0.024 0.923
Hf 0.399 0.468 0.305
Hf 0.764 0.845 0.689
Hf 0.289 0.219 0.611
Hf 0.885 0.093 0.380
S 0.539 0.246 0.935
S 0.492 0.106 0.054
S 0.430 0.516 0.126
S 0.600 0.825 0.874
S 0.566 0.724 0.094
S 0.897 0.732 0.977
S 0.815 0.050 0.559
S 0.358 0.261 0.433
S 0.790 0.411 0.593
S 0.383 0.902 0.400
S 0.741 0.305 0.718
S 0.432 0.006 0.273
S 0.859 0.562 0.409
S 0.307 0.745 0.589
S 0.895 0.661 0.282
S 0.255 0.656 0.719
S 0.930 0.300 0.254
S 0.242 0.014 0.738
Ca has 7 or 8 S at 2.75–2.92 Å; Hf has 8 S at 2.57–2.78 Å; S–S contacts of 2.03–2.16 Å.
